# Searches of neighbouring compositions: Al5Bi2Cl21

DFT here is VASP in r²SCAN+rVV10. “The potential” is a learned interatomic potential.

AlBi3Cl12, as DFT relaxed it:
P-1; a 7.337, b 10.020, c 13.105, α 100.9, β 90.7, γ 106.0
Al 2i 0.810 0.201 0.529
Bi 2i 0.089 0.254 0.877
Bi 2i 0.591 0.349 0.112
Bi 2i 0.302 0.152 0.348
Cl 2i 0.902 0.464 0.219
Cl 2i 0.003 0.044 0.223
Cl 2i 0.726 0.990 0.439
Cl 2i 0.244 0.481 0.026
Cl 2i 0.643 0.329 0.485
Cl 2i 0.231 0.140 0.001
Cl 2i 0.604 0.683 0.210
Cl 2i 0.239 0.819 0.312
Cl 2i 0.104 0.304 0.515
Cl 2i 0.735 0.181 0.988
Cl 2i 0.338 0.384 0.292
Cl 2i 0.539 0.113 0.209
Al has 4 Cl at 2.13–2.17 Å; Bi has 4 or 5 Cl at 2.52–3.03 Å.

The relaxation of AlBi3Cl12 on the coarser k-mesh, printed by the script:
step   energy/eV  volume/Å³  force/(eV/Å)  pressure/GPa  cycles
   1  -541.25492    908.536        0.4931         0.935      10
   2  -541.23971     926.82          0.49         0.629      13
   3  -541.36117     908.95        0.0973         0.161      10
   4   -541.3648    907.462        0.0275         0.046      11

VASP's OSZICAR for AlBi3Cl12, on the final 4×3×2 k-mesh:
       N       E                     dE             d eps       ncg     rms          rms(c)
DAV:   1    -0.541417836248E+03   -0.54142E+03   -0.48535E+00  6056   0.112E+01    0.355E+00
DAV:   2    -0.541380897202E+03    0.36939E-01   -0.51917E-01  7944   0.318E+00    0.295E+00
DAV:   3    -0.541374981051E+03    0.59162E-02   -0.11886E-01  7728   0.114E+00    0.103E+00
DAV:   4    -0.541375452335E+03   -0.47128E-03   -0.26895E-02  7288   0.683E-01    0.426E-01
DAV:   5    -0.541375601352E+03   -0.14902E-03   -0.23980E-03  7936   0.171E-01    0.175E-01
DAV:   6    -0.541375626364E+03   -0.25011E-04   -0.24754E-04  7336   0.691E-02    0.936E-02
DAV:   7    -0.541375673569E+03   -0.47205E-04   -0.10252E-04  5528   0.290E-02    0.186E-02
DAV:   8    -0.541375664505E+03    0.90633E-05   -0.67744E-06  3448   0.203E-02
   1 F= -.54137566E+03 E0= -.54137566E+03  d E =-.933171E-22

Al2Bi3Cl15, as DFT relaxed it:
P1; a 6.776, b 9.727, c 9.756, α 68.2, β 72.8, γ 74.2
Al 0.091 0.580 0.276
Al 0.867 0.093 0.388
Bi 0.891 0.959 0.994
Bi 0.065 0.720 0.677
Bi 0.596 0.378 0.757
Cl 0.445 0.636 0.532
Cl 0.718 0.903 0.466
Cl 0.816 0.646 0.180
Cl 0.012 0.184 0.772
Cl 0.985 0.523 0.523
Cl 0.942 0.173 0.147
Cl 0.234 0.802 0.835
Cl 0.680 0.274 0.471
Cl 0.156 0.004 0.472
Cl 0.679 0.535 0.876
Cl 0.714 0.903 0.824
Cl 0.187 0.446 0.870
Cl 0.224 0.780 0.200
Cl 0.293 0.389 0.232
Cl 0.517 0.147 0.020
Al has 4 Cl at 2.09–2.20 Å; Bi has 5 or 6 Cl at 2.48–3.07 Å.

The relaxation of Al2Bi3Cl15 on the coarser k-mesh, printed by the script:
step   energy/eV  volume/Å³  force/(eV/Å)  pressure/GPa  cycles
   1  -301.83253    561.022        0.5146         0.863      11
   2  -301.82574    572.299        0.5045         0.588      12
   3  -301.89041    562.534        0.0977         0.133      12
   4  -301.89297    560.359         0.055         0.091      11
   5  -301.89407    560.739        0.0254         0.047      12
   6  -301.89432    560.652        0.0099         0.095      10

VASP's OSZICAR for Al2Bi3Cl15, on the final 4×3×3 k-mesh:
       N       E                     dE             d eps       ncg     rms          rms(c)
DAV:   1    -0.301892742669E+03   -0.30189E+03   -0.30996E+00  5016   0.105E+01    0.314E+00
DAV:   2    -0.301894641576E+03   -0.18989E-02   -0.27927E-01  6840   0.313E+00    0.246E+00
DAV:   3    -0.301894158327E+03    0.48325E-03   -0.41681E-02  6424   0.968E-01    0.577E-01
DAV:   4    -0.301894367460E+03   -0.20913E-03   -0.11097E-02  6224   0.491E-01    0.303E-01
DAV:   5    -0.301894355392E+03    0.12067E-04   -0.93491E-04  6048   0.113E-01    0.206E-01
DAV:   6    -0.301894394397E+03   -0.39005E-04   -0.25093E-04  6552   0.799E-02    0.910E-02
DAV:   7    -0.301894432879E+03   -0.38482E-04   -0.64238E-05  5584   0.316E-02    0.256E-02
DAV:   8    -0.301894423023E+03    0.98556E-05   -0.63483E-06  2768   0.186E-02    0.180E-02
DAV:   9    -0.301894428244E+03   -0.52208E-05   -0.35671E-06  2952   0.181E-02
   1 F= -.30189443E+03 E0= -.30189443E+03  d E =-.179626E-25

Al5BiCl18, as DFT relaxed it:
P-1; a 5.955, b 7.164, c 27.638, α 82.6, β 89.7, γ 74.0
Al 2i 0.583 0.474 0.845
Al 2i 0.725 0.579 0.474
Al 2i 0.379 0.103 0.633
Al 2i 0.929 0.945 0.685
Al 2i 0.034 0.629 0.792
Bi 2i 0.709 0.127 0.963
Cl 2i 0.851 0.634 0.866
Cl 2i 0.998 0.718 0.503
Cl 2i 0.457 0.418 0.452
Cl 2i 0.480 0.888 0.446
Cl 2i 0.313 0.332 0.816
Cl 2i 0.839 0.163 0.871
Cl 2i 0.652 0.243 0.662
Cl 2i 0.112 0.942 0.611
Cl 2i 0.135 0.412 0.605
Cl 2i 0.197 0.106 0.707
Cl 2i 0.307 0.771 0.820
Cl 2i 0.767 0.469 0.771
Cl 2i 0.789 0.937 0.764
Cl 2i 0.656 0.806 0.656
Cl 2i 0.173 0.636 0.713
Cl 2i 0.038 0.246 0.016
Cl 2i 0.398 0.959 0.938
Cl 2i 0.430 0.483 0.922
Al has 6 Cl at 2.31–2.35 Å; Bi has 6 Cl at 2.61–2.83 Å.

The relaxation of Al5BiCl18 on the coarser k-mesh, printed by the script:
step   energy/eV  volume/Å³  force/(eV/Å)  pressure/GPa  cycles
   1   -471.6388    1119.16        0.3774         0.916      13
   2  -471.63266   1141.668        0.3658         0.555      10
   3  -471.71945   1124.399        0.0961         0.154      13
   4   -471.7263   1123.554        0.0277         0.105      12

VASP's OSZICAR for Al5BiCl18, on the final 4×4×1 k-mesh:
       N       E                     dE             d eps       ncg     rms          rms(c)
DAV:   1    -0.471741598067E+03   -0.47174E+03   -0.93368E+00  4536   0.984E+00    0.569E+00
DAV:   2    -0.471759899993E+03   -0.18302E-01   -0.63064E-01  7216   0.348E+00    0.441E+00
DAV:   3    -0.471751910304E+03    0.79897E-02   -0.97819E-02  5160   0.892E-01    0.588E-01
DAV:   4    -0.471751941444E+03   -0.31140E-04   -0.19397E-02  6504   0.413E-01    0.642E-01
DAV:   5    -0.471751902360E+03    0.39084E-04   -0.15160E-03  5856   0.100E-01    0.696E-01
DAV:   6    -0.471751929138E+03   -0.26778E-04   -0.91826E-05  5856   0.385E-02    0.800E-01
DAV:   7    -0.471751577660E+03    0.35148E-03   -0.17479E-03  5248   0.116E-01    0.737E-01
DAV:   8    -0.471751312210E+03    0.26545E-03   -0.72742E-04  6184   0.873E-02    0.572E-01
DAV:   9    -0.471751292841E+03    0.19369E-04   -0.16581E-04  5096   0.258E-02    0.548E-01
DAV:  10    -0.471751295935E+03   -0.30941E-05   -0.51984E-06  3040   0.134E-02
   1 F= -.47175130E+03 E0= -.47175130E+03  d E =-.413432E-20

AlBi2Cl9, as DFT relaxed it:
P-1; a 8.244, b 9.033, c 9.895, α 110.5, β 92.3, γ 97.8
Al 2i 0.466 0.834 0.708
Bi 2i 0.648 0.737 0.048
Bi 2i 0.965 0.230 0.649
Cl 2i 0.308 0.892 0.880
Cl 2i 0.375 0.324 0.256
Cl 2i 0.688 0.442 0.961
Cl 2i 0.386 0.944 0.270
Cl 2i 0.982 0.876 0.616
Cl 2i 0.290 0.235 0.677
Cl 2i 0.043 0.204 0.948
Cl 2i 0.345 0.711 0.496
Cl 2i 0.032 0.518 0.697
Al has 4 Cl at 2.13–2.17 Å; Bi has 3 or 5 Cl at 2.46–2.99 Å.

The relaxation of AlBi2Cl9 on the coarser k-mesh, printed by the script:
step   energy/eV  volume/Å³  force/(eV/Å)  pressure/GPa  cycles
   1  -381.40681    683.593        0.5046         0.847      10
   2  -381.39408    697.349        0.5013         0.571      12
   3  -381.49971    681.603          0.12         0.265      12
   4  -381.50767    681.878        0.0584        -0.039      11
   5   -381.5111    680.939        0.0264         0.056      13

VASP's OSZICAR for AlBi2Cl9, on the final 3×3×3 k-mesh:
       N       E                     dE             d eps       ncg     rms          rms(c)
DAV:   1    -0.381534803026E+03   -0.38153E+03   -0.37413E+00  4496   0.106E+01    0.324E+00
DAV:   2    -0.381516345941E+03    0.18457E-01   -0.37134E-01  6168   0.322E+00    0.270E+00
DAV:   3    -0.381513050505E+03    0.32954E-02   -0.73515E-02  5992   0.103E+00    0.945E-01
DAV:   4    -0.381513246901E+03   -0.19640E-03   -0.16812E-02  5616   0.622E-01    0.393E-01
DAV:   5    -0.381513415284E+03   -0.16838E-03   -0.17337E-03  5944   0.168E-01    0.130E-01
DAV:   6    -0.381513430213E+03   -0.14929E-04   -0.16222E-04  5512   0.614E-02    0.728E-02
DAV:   7    -0.381513467595E+03   -0.37382E-04   -0.40497E-05  4128   0.235E-02    0.132E-02
DAV:   8    -0.381513462312E+03    0.52835E-05   -0.32099E-06  2664   0.146E-02
   1 F= -.38151346E+03 E0= -.38151346E+03  d E =-.326636E-89

The lowest states of the two searches for AlBi2Cl9, in the potential:
group  atoms  Å³/atom  meV/atom
P-1       24    28.48       0.0
P-1       24    28.39       0.4
P-1       24    28.38       0.4
P21       24    29.40       1.0
P1        24    28.45       2.8
P-1       24    28.29       3.3
P-1       24    28.28       3.3
P-1       24    31.18       4.3
P-1       24    28.35       5.3
P-1       24    28.57       6.1
P1        24    28.64       6.2
P-1       24    29.59       6.4

The lowest of them:
P-1; a 8.134, b 9.180, c 10.022, α 112.3, β 92.7, γ 96.9
Al 2i 0.476 0.837 0.705
Bi 2i 0.657 0.735 0.036
Bi 2i 0.964 0.240 0.648
Cl 2i 0.312 0.886 0.872
Cl 2i 0.360 0.319 0.264
Cl 2i 0.694 0.448 0.949
Cl 2i 0.381 0.941 0.264
Cl 2i 0.984 0.874 0.609
Cl 2i 0.285 0.236 0.691
Cl 2i 0.040 0.195 0.955
Cl 2i 0.358 0.716 0.490
Cl 2i 0.036 0.518 0.688
Al has 4 Cl at 2.13–2.16 Å; Bi has 3 or 4 Cl at 2.42–2.85 Å.

The lowest states of the two searches for AlBi3Cl12, in the potential:
group  atoms  Å³/atom  meV/atom
P-1       32    28.39       0.0
P-1       32    27.27       2.9
P-1       32    27.26       2.9
P-1       32    27.67       4.0
P-1       32    28.13       4.0
P1        16    27.42       4.9
P1        32    27.76       5.7
P1        32    28.14       6.4
P1        32    27.81       6.5
P1        16    28.55       7.1
P1        32    27.38       7.4
P1        16    27.29       7.9

The lowest of them:
P-1; a 7.330, b 9.995, c 13.158, α 100.8, β 90.9, γ 105.9
Al 2i 0.811 0.202 0.529
Bi 2i 0.095 0.253 0.877
Bi 2i 0.595 0.345 0.112
Bi 2i 0.300 0.157 0.349
Cl 2i 0.899 0.459 0.219
Cl 2i 0.006 0.050 0.225
Cl 2i 0.726 0.993 0.439
Cl 2i 0.242 0.479 0.022
Cl 2i 0.646 0.331 0.486
Cl 2i 0.226 0.136 0.998
Cl 2i 0.604 0.688 0.209
Cl 2i 0.236 0.819 0.312
Cl 2i 0.105 0.304 0.517
Cl 2i 0.731 0.181 0.990
Cl 2i 0.338 0.387 0.295
Cl 2i 0.533 0.114 0.210
Al has 4 Cl at 2.12–2.16 Å; Bi has 3 or 4 Cl at 2.47–2.96 Å.

The lowest states of the two searches for Al2Bi3Cl15, in the potential:
group  atoms  Å³/atom  meV/atom
P1        20    28.05       0.0
P1        20    28.73       9.6
P1        40    28.99       9.7
P1        40    27.92       9.8
P-1       40    29.07      12.0
P1        40    28.53      12.7
P-1       40    29.52      14.5
P1        20    30.31      14.8
P-1       40    29.30      15.3
P-1       40    29.70      15.3
P-1       40    28.80      15.6
P1        40    29.48      15.8

The lowest of them:
P1; a 6.801, b 9.673, c 9.727, α 68.6, β 74.2, γ 73.5
Al 0.916 0.719 0.423
Al 0.129 0.618 0.903
Bi 0.116 0.008 0.040
Bi 0.916 0.331 0.276
Bi 0.409 0.236 0.624
Cl 0.550 0.468 0.358
Cl 0.280 0.544 0.090
Cl 0.188 0.818 0.354
Cl 0.997 0.227 0.820
Cl 0.020 0.472 0.476
Cl 0.044 0.859 0.828
Cl 0.764 0.165 0.198
Cl 0.311 0.536 0.722
Cl 0.843 0.530 0.994
Cl 0.329 0.112 0.475
Cl 0.286 0.175 0.099
Cl 0.813 0.136 0.552
Cl 0.778 0.794 0.228
Cl 0.719 0.763 0.615
Cl 0.481 0.978 0.851
Al has 4 Cl at 2.09–2.19 Å; Bi has 4 or 5 Cl at 2.43–3.02 Å (and, on one site, the next at 2.93).

The lowest states of the two searches for Al4Bi3Cl21, in the potential:
group  atoms  Å³/atom  meV/atom
P1        56    25.66       0.0
P1        56    25.67       0.0
P-1       56    25.75       0.0
P-1       56    25.73       0.3
P1        56    25.60       0.4
P1        56    25.47       0.6
P1        56    25.69       0.7
P1        56    25.70       0.7
P1        56    25.56       0.8
P1        56    25.57       0.8
P1        56    25.73       0.9
P1        56    25.84       1.1

The lowest of them:
P1; a 10.249, b 10.905, c 13.298, α 88.8, β 88.5, γ 75.3
Al 0.257 0.954 0.305
Al 0.435 0.178 0.265
Al 0.856 0.672 0.172
Al 0.736 0.054 0.689
Al 0.035 0.896 0.135
Al 0.421 0.362 0.052
Al 0.294 0.778 0.522
Al 0.866 0.490 0.385
Bi 0.185 0.340 0.844
Bi 0.530 0.814 0.726
Bi 0.099 0.538 0.586
Bi 0.665 0.257 0.457
Bi 0.624 0.596 0.981
Bi 0.977 0.079 0.891
Cl 0.908 0.458 0.214
Cl 0.965 0.110 0.092
Cl 0.211 0.168 0.264
Cl 0.667 0.166 0.275
Cl 0.646 0.352 0.059
Cl 0.189 0.378 0.041
Cl 0.187 0.294 0.640
Cl 0.238 0.991 0.476
Cl 0.509 0.068 0.683
Cl 0.965 0.038 0.691
Cl 0.917 0.272 0.418
Cl 0.409 0.229 0.432
Cl 0.463 0.147 0.093
Cl 0.523 0.836 0.936
Cl 0.811 0.888 0.141
Cl 0.261 0.896 0.138
Cl 0.237 0.080 0.873
Cl 0.719 0.069 0.863
Cl 0.759 0.019 0.514
Cl 0.824 0.704 0.343
Cl 0.070 0.780 0.519
Cl 0.523 0.773 0.530
Cl 0.481 0.962 0.295
Cl 0.030 0.956 0.301
Cl 0.064 0.842 0.966
Cl 0.111 0.583 0.794
Cl 0.373 0.581 0.023
Cl 0.881 0.623 0.005
Cl 0.786 0.829 0.706
Cl 0.268 0.821 0.691
Cl 0.323 0.741 0.352
Cl 0.385 0.392 0.223
Cl 0.643 0.496 0.374
Cl 0.099 0.473 0.397
Cl 0.079 0.682 0.178
Cl 0.625 0.681 0.163
Cl 0.611 0.571 0.768
Cl 0.691 0.268 0.665
Cl 0.921 0.337 0.865
Cl 0.447 0.325 0.881
Cl 0.353 0.557 0.554
Cl 0.837 0.535 0.554
Al has 6 Cl at 2.28–2.38 Å; Bi has 6 Cl at 2.61–2.86 Å.

The lowest states of the two searches for Al5BiCl18, in the potential:
group  atoms  Å³/atom  meV/atom
P-1       48    23.32       0.0
P-1       48    23.27       0.0
P1        48    23.45       0.2
P-1       48    23.33       0.8
P-1       48    23.45       1.7
P1        48    23.36       1.8
P1        48    23.36       1.8
P-1       48    23.48       1.9
P-1       48    23.25       2.1
P1        48    23.41       2.1
P-1       48    23.32       2.4
R-3c      48    23.30       2.5

The lowest of them:
P1; a 5.931, b 7.075, c 27.917, α 83.1, β 86.3, γ 74.3
Al 0.424 0.179 0.094
Al 0.274 0.449 0.724
Al 0.725 0.555 0.776
Al 0.623 0.767 0.882
Al 0.074 0.872 0.934
Al 0.970 0.081 0.040
Al 0.377 0.238 0.618
Al 0.575 0.827 0.406
Al 0.030 0.924 0.460
Al 0.926 0.133 0.566
Bi 0.288 0.416 0.211
Bi 0.709 0.590 0.289
Cl 0.152 0.999 0.113
Cl 0.000 0.280 0.752
Cl 0.542 0.633 0.703
Cl 0.516 0.167 0.696
Cl 0.693 0.353 0.065
Cl 0.169 0.469 0.120
Cl 0.457 0.371 0.797
Cl 0.349 0.597 0.910
Cl 0.891 0.950 0.861
Cl 0.865 0.485 0.853
Cl 0.999 0.724 0.748
Cl 0.483 0.837 0.804
Cl 0.806 0.688 0.955
Cl 0.697 0.909 0.066
Cl 0.237 0.265 0.020
Cl 0.214 0.801 0.011
Cl 0.348 0.041 0.906
Cl 0.832 0.155 0.962
Cl 0.109 0.054 0.639
Cl 0.956 0.243 0.272
Cl 0.610 0.589 0.189
Cl 0.574 0.092 0.168
Cl 0.651 0.407 0.590
Cl 0.134 0.519 0.647
Cl 0.387 0.418 0.311
Cl 0.307 0.652 0.435
Cl 0.847 0.007 0.387
Cl 0.830 0.537 0.380
Cl 0.041 0.763 0.228
Cl 0.425 0.915 0.332
Cl 0.763 0.740 0.479
Cl 0.652 0.963 0.594
Cl 0.194 0.317 0.545
Cl 0.167 0.850 0.538
Cl 0.303 0.097 0.434
Cl 0.785 0.204 0.489
Al has 6 Cl at 2.27–2.37 Å; Bi has 6 Cl at 2.54–2.94 Å.

The lowest states of the two searches for Al7BiCl24, in the potential:
group  atoms  Å³/atom  meV/atom
P-1       64    23.20       0.0
P-1       64    23.20       0.0
P1        64    23.09       0.2
P1        64    23.10       0.2
P-1       64    23.17       0.8
P-1       64    23.18       0.9
P-1       64    23.11       0.9
P-1       64    23.11       1.0
P1        64    22.88       1.3
P-1       64    23.12       1.4
P-1       64    23.12       1.4
P-1       64    23.13       1.5

The lowest of them:
P-1; a 9.165, b 10.319, c 17.290, α 78.6, β 83.6, γ 68.0
Al 2i 0.274 0.195 0.642
Al 2i 0.758 0.286 0.881
Al 2i 0.518 0.906 0.760
Al 2i 0.758 0.954 0.880
Al 2i 0.276 0.525 0.643
Al 2i 0.520 0.574 0.760
Al 2i 0.000 0.334 0.000
Bi 2i 0.999 0.810 0.501
Cl 2i 0.784 0.466 0.783
Cl 2i 0.251 0.013 0.739
Cl 2i 0.785 0.825 0.781
Cl 2i 0.253 0.658 0.739
Cl 2i 0.935 0.989 0.603
Cl 2i 0.543 0.084 0.661
Cl 2i 0.006 0.616 0.634
Cl 2i 0.546 0.445 0.661
Cl 2i 0.006 0.291 0.632
Cl 2i 0.686 0.622 0.449
Cl 2i 0.801 0.136 0.790
Cl 2i 0.304 0.698 0.541
Cl 2i 0.305 0.071 0.540
Cl 2i 0.476 0.725 0.850
Cl 2i 0.564 0.755 0.669
Cl 2i 0.492 0.396 0.860
Cl 2i 0.492 0.035 0.859
Cl 2i 0.251 0.338 0.735
Cl 2i 0.958 0.485 0.090
Cl 2i 0.975 0.155 0.099
Cl 2i 0.975 0.796 0.099
Cl 2i 0.715 0.105 0.971
Cl 2i 0.267 0.225 0.020
Cl 2i 0.267 0.585 0.020
Al has 6 Cl at 2.30–2.33 Å; Bi has 6 Cl at 2.67–2.72 Å.
